# The removal of an element for S1: LiGaPdI4

Its self-consistent runs, the preliminary ones and those for corrections included. Energies and band edges depend on the cutoff and k-points, and different programs and functionals share no zero
| Program | Functional | Cutoff (eV) | Cell | Å³/atom | k-points | Energy (eV) | Pressure (GPa) | Largest force (eV/Å) |
| --- | --- | --- | --- | --- | --- | --- | --- | --- |
| VASP | r2scan+rvv10 (spin) | 500 | Pd4Ga4I16 | 35.193 | 4 | −524.47016 |  | 0.1585 |
| VASP | r2scan+rvv10 | 600 | Pd4Ga4I16 | 33.423 | 9 | −524.63659 | 0.001 | 0.0028 |
| VASP | r2scan+rvv10 (spin) | 500 | Pd4Ga4I16 | 33.423 | 9 | −524.56459 |  | 0.0304 |
| VASP | r2scan+rvv10 | 500 | Pd4Ga4I16 | 33.423 | 9 | −524.56451 |  | 0.0297 |
| VASP | r2scan+rvv10 (spin) | 500 | Pd4Ga4I16 | 33.423 | 9 | −524.56444 |  | 0.0296 |
| VASP | r2scan+rvv10 (spin) | 500 | Pd4Ga4I16 | 33.423 | 12 | −524.56454 |  | 0.0301 |
| VASP | r2scan+rvv10 | 600 | Pd4Ga4I16 | 33.429 | 15 | −524.63257 | 0.007 | 0.0065 |
| VASP | r2scan+rvv10 (spin) | 500 | Ga4I12 | 43.405 | 6 | −344.58291 |  | 0.0959 |
| VASP | r2scan+rvv10 | 600 | Ga4I12 | 40.642 | 4 | −344.68923 | −0.014 | 0.0090 |
| VASP | r2scan+rvv10 | 600 | Ga4I12 | 40.642 | 14 | −344.69143 | −0.021 | 0.0092 |
| VASP | r2scan+rvv10 (spin) | 500 | Ga4Pd8 | 14.585 | 12 | −220.20502 |  | 0.1145 |
| VASP | r2scan+rvv10 | 600 | Ga4Pd8 | 14.441 | 16 | −220.30034 | 0.067 | 0.0079 |
| VASP | r2scan+rvv10 (spin) | 500 | Ga4Pd8 | 14.441 | 36 | −220.22073 |  | 0.0338 |
| VASP | r2scan+rvv10 | 500 | Ga4Pd8 | 14.441 | 36 | −220.22073 |  | 0.0338 |
| VASP | r2scan+rvv10 | 600 | Ga4Pd8 | 14.441 | 60 | −220.30290 | −0.013 | 0.0335 |
| VASP | r2scan+rvv10 (spin) | 500 | Pd4Ga4I16 | 63.141 | 3 | −524.77212 |  | 0.3079 |
| VASP | r2scan+rvv10 | 600 | Pd4Ga4I16 | 46.861 | 3 | −525.68753 | −0.010 | 0.0301 |
| VASP | r2scan+rvv10 | 600 | Pd4Ga4I16 | 46.573 | 3 | −525.70354 | −0.017 | 0.0070 |
| VASP | r2scan+rvv10 (spin) | 500 | Pd4Ga4I16 | 33.429 | 4 | −524.61459 |  | 0.0610 |
| VASP | r2scan+rvv10 | 600 | Pd4Ga4I16 | 33.317 | 6 | −524.64703 | 0.054 | 0.0179 |
| VASP | r2scan+rvv10 | 600 | Pd4Ga4I16 | 33.429 | 15 | −524.63256 | −0.010 | 0.0080 |
